# More states and competing phases in DFT: Na4MnSiPt2Pb4CSeF36

DFT here is VASP in r²SCAN+rVV10.

Na2PtF6, as DFT relaxed it:
P42/mnm; a 4.945, b 4.945, c 9.959, α 90.0, β 90.0, γ 90.0
Na 4e 0.500 0.500 0.164
Pt 2a 0.000 0.000 0.000
F 8j 0.184 0.184 0.146
F 4g 0.722 0.278 0.000
Na has 6 F at 2.21–2.28 Å; Pt has 6 F at 1.94–1.95 Å.

The relaxation of Na2PtF6 on the coarser k-mesh, printed by the script:
step   energy/eV  volume/Å³  force/(eV/Å)  pressure/GPa  cycles
   1  -190.67719    249.275        0.0324        -0.804      11
   2  -190.69503    244.322        0.0381         0.086      15
   3  -190.69749    243.532        0.0048         0.057      13

VASP's OSZICAR for Na2PtF6, on the final 5×5×3 k-mesh:
       N       E                     dE             d eps       ncg     rms          rms(c)
DAV:   1    -0.190728225116E+03   -0.19073E+03   -0.28938E+00  2764   0.143E+01    0.379E+00
DAV:   2    -0.190696788807E+03    0.31436E-01   -0.26863E-01  3744   0.392E+00    0.122E+00
DAV:   3    -0.190699157154E+03   -0.23683E-02   -0.23271E-02  3980   0.118E+00    0.852E-01
DAV:   4    -0.190698216949E+03    0.94020E-03   -0.57327E-03  3296   0.535E-01    0.218E-01
DAV:   5    -0.190698000410E+03    0.21654E-03   -0.86188E-04  3488   0.210E-01    0.195E-01
DAV:   6    -0.190697993712E+03    0.66983E-05   -0.84025E-05  3456   0.663E-02    0.177E-01
DAV:   7    -0.190697950014E+03    0.43698E-04   -0.12796E-05  2320   0.415E-02    0.116E-01
DAV:   8    -0.190697889497E+03    0.60517E-04   -0.14277E-05  1872   0.267E-02    0.632E-02
DAV:   9    -0.190697885404E+03    0.40924E-05   -0.32868E-06  1472   0.214E-02
   1 F= -.19069789E+03 E0= -.19069789E+03  d E =-.535223E-53

SeF6, as DFT relaxed it:
R-3; a 4.844, b 4.844, c 13.227, α 90.0, β 90.0, γ 120.0
Se 3a 0.000 0.000 0.000
F 18f 0.655 0.041 0.259
Se has 6 F at 1.70 Å.

The relaxation of SeF6 on the coarser k-mesh, printed by the script:
step  energy/eV  volume/Å³  force/(eV/Å)  pressure/GPa  cycles
   1  -43.58945      91.61        0.0136        -0.348       8
   2  -43.59102      89.79        0.0122        -0.048      10
   3  -43.59083     89.469        0.0107        -0.067      10
   4  -43.59131     89.594        0.0033        -0.035      11

VASP's OSZICAR for SeF6, on the final 6×6×5 k-mesh:
       N       E                     dE             d eps       ncg     rms          rms(c)
DAV:   1    -0.435964134128E+02   -0.43596E+02   -0.10585E+00  6320   0.182E+01    0.759E-01
DAV:   2    -0.435903271373E+02    0.60863E-02   -0.48636E-02  9656   0.179E+00    0.429E-01
DAV:   3    -0.435911282766E+02   -0.80114E-03   -0.52696E-03  8840   0.500E-01    0.191E-01
DAV:   4    -0.435914343939E+02   -0.30612E-03   -0.89199E-04  9432   0.372E-01    0.321E-02
DAV:   5    -0.435914303060E+02    0.40879E-05   -0.42259E-05 10360   0.770E-02    0.145E-02
DAV:   6    -0.435914377138E+02   -0.74077E-05   -0.14515E-05  8056   0.320E-02    0.468E-03
DAV:   7    -0.435914386087E+02   -0.89496E-06   -0.54798E-07  5072   0.960E-03
   1 F= -.43591439E+02 E0= -.43591439E+02  d E =-.314061E-11

Pb3F7, as DFT relaxed it:
P-1; a 5.574, b 8.531, c 12.782, α 85.6, β 90.0, γ 89.1
Pb 2i 0.724 0.845 0.093
Pb 2i 0.278 0.702 0.620
Pb 2i 0.778 0.923 0.778
Pb 2i 0.249 0.586 0.262
Pb 2i 0.760 0.826 0.419
Pb 2i 0.229 0.639 0.933
F 2i 0.294 0.930 0.064
F 2i 0.614 0.621 0.565
F 2i 0.807 0.099 0.168
F 2i 0.218 0.455 0.636
F 2i 0.494 0.601 0.103
F 2i 0.485 0.911 0.600
F 2i 0.815 0.292 0.540
F 2i 0.204 0.272 0.075
F 2i 0.002 0.825 0.263
F 2i 0.005 0.665 0.736
F 2i 0.506 0.820 0.267
F 2i 0.481 0.669 0.760
F 2i 0.000 0.590 0.107
F 2i 0.023 0.899 0.599
Pb has 7 to 9 F at 2.10–2.84 Å.

The relaxation of Pb3F7 on the coarser k-mesh, printed by the script:
step   energy/eV  volume/Å³  force/(eV/Å)  pressure/GPa  cycles
   1  -845.23602    626.317        0.1727        -1.321       9
   2  -845.31267    614.321        0.1732        -0.432      11
   3   -845.3522    607.626        0.0776        -0.086      12
   4  -845.35647    605.887        0.0315         0.073      11

VASP's OSZICAR for Pb3F7, on the final 4×3×2 k-mesh:
       N       E                     dE             d eps       ncg     rms          rms(c)
DAV:   1    -0.845621369877E+03   -0.84562E+03   -0.61060E+00  9416   0.166E+01    0.303E+00
DAV:   2    -0.845404107335E+03    0.21726E+00   -0.81345E-01 11752   0.671E+00    0.107E+00
DAV:   3    -0.845400253690E+03    0.38536E-02   -0.10301E-01 11664   0.174E+00    0.693E-01
DAV:   4    -0.845401926997E+03   -0.16733E-02   -0.32978E-02 10424   0.153E+00    0.352E-01
DAV:   5    -0.845399021706E+03    0.29053E-02   -0.94207E-03 11256   0.693E-01    0.408E-02
DAV:   6    -0.845399123276E+03   -0.10157E-03   -0.12792E-03 11472   0.165E-01    0.358E-02
DAV:   7    -0.845399119434E+03    0.38418E-05   -0.50627E-05  7144   0.634E-02
   1 F= -.84539912E+03 E0= -.84539912E+03  d E =-.170622-125

Na2MnF5, as DFT relaxed it:
C2/c; a 11.415, b 5.286, c 7.632, α 90.0, β 115.7, γ 90.0
Na 8f 0.636 0.001 0.259
Mn 4a 0.000 0.000 0.500
F 4e 0.000 0.181 0.750
F 8f 0.573 0.200 0.962
F 8f 0.664 0.632 0.143
Na has 6 F at 2.19–2.48 Å; Mn has 6 F at 1.84–2.13 Å.

The relaxation of Na2MnF5 on the coarser k-mesh, printed by the script:
step   energy/eV  volume/Å³  force/(eV/Å)  pressure/GPa  cycles
   1   -121.3099    209.996        0.1044        -0.735      20
   2  -121.30849    205.822        0.0991         0.308      13
   3  -121.32811    208.734        0.0314        -0.132      13
   4   -121.3332     208.06        0.0903         0.185      14
   5  -121.33508     207.48        0.0292         0.142      12
   6  -121.33523    207.443        0.0027         0.098      12

VASP's OSZICAR for Na2MnF5, on the final 5×5×4 k-mesh:
       N       E                     dE             d eps       ncg     rms          rms(c)
DAV:   1     0.317136044728E+04    0.31714E+04   -0.62794E+04 13232   0.227E+03
DAV:   2     0.531813257457E+03   -0.26395E+04   -0.24714E+04 15480   0.108E+03
DAV:   3    -0.110848012943E+03   -0.64266E+03   -0.60011E+03 21808   0.552E+02
DAV:   4    -0.178422136505E+03   -0.67574E+02   -0.66293E+02 23200   0.204E+02
DAV:   5    -0.180417419359E+03   -0.19953E+01   -0.19684E+01 21976   0.335E+01
DAV:   6    -0.180521705061E+03   -0.10429E+00   -0.10370E+00 23096   0.842E+00    0.314E+01
DAV:   7    -0.122946235030E+03    0.57575E+02   -0.61070E+01 20456   0.899E+01    0.157E+01
DAV:   8    -0.121385607151E+03    0.15606E+01   -0.89900E+00 22384   0.373E+01    0.792E+00
DAV:   9    -0.121229821866E+03    0.15579E+00   -0.15362E+00 22320   0.139E+01    0.486E+00
DAV:  10    -0.121290570556E+03   -0.60749E-01   -0.97518E-01 17960   0.155E+01    0.187E+00
DAV:  11    -0.121332143230E+03   -0.41573E-01   -0.13858E-01 21592   0.548E+00    0.866E-01
DAV:  12    -0.121328933107E+03    0.32101E-02   -0.27833E-02 22720   0.195E+00    0.413E-01
DAV:  13    -0.121334830262E+03   -0.58972E-02   -0.13257E-02 20664   0.153E+00    0.204E-01
DAV:  14    -0.121334568618E+03    0.26164E-03   -0.78739E-04 23024   0.372E-01    0.135E-01
DAV:  15    -0.121335097063E+03   -0.52845E-03   -0.22747E-03 20544   0.403E-01    0.415E-02
DAV:  16    -0.121335095505E+03    0.15578E-05   -0.14191E-04 20752   0.139E-01    0.229E-02
DAV:  17    -0.121335125147E+03   -0.29642E-04   -0.29652E-05 14384   0.706E-02    0.121E-02
DAV:  18    -0.121335144525E+03   -0.19378E-04   -0.11038E-05 11336   0.474E-02    0.607E-03
DAV:  19    -0.121335146221E+03   -0.16956E-05   -0.35285E-06  9880   0.361E-02
   1 F= -.12133515E+03 E0= -.12133515E+03  d E =-.130706E-80  mag=     8.0000

Pb7F17, as DFT relaxed it:
P1; a 9.201, b 9.213, c 9.286, α 72.8, β 72.9, γ 72.2
Pb 0.529 0.377 0.848
Pb 0.388 0.845 0.538
Pb 0.821 0.524 0.382
Pb 0.151 0.474 0.613
Pb 0.619 0.185 0.462
Pb 0.481 0.597 0.178
Pb 0.101 0.688 0.970
Pb 0.737 0.757 0.754
Pb 0.944 0.110 0.712
Pb 0.302 0.046 0.904
Pb 0.679 0.931 0.128
Pb 0.053 0.880 0.328
Pb 0.246 0.262 0.269
Pb 0.884 0.281 0.074
F 0.010 0.037 0.963
F 0.855 0.874 0.882
F 0.538 0.867 0.966
F 0.649 0.501 0.922
F 0.998 0.573 0.807
F 0.726 0.196 0.936
F 0.214 0.904 0.740
F 0.493 0.939 0.661
F 0.462 0.638 0.718
F 0.851 0.958 0.571
F 0.728 0.401 0.664
F 0.304 0.417 0.782
F 0.950 0.644 0.536
F 0.567 0.190 0.743
F 0.634 0.768 0.450
F 0.069 0.288 0.788
F 0.219 0.697 0.580
F 0.867 0.262 0.354
F 0.561 0.476 0.423
F 0.935 0.762 0.200
F 0.329 0.280 0.555
F 0.399 0.814 0.316
F 0.048 0.350 0.507
F 0.737 0.639 0.133
F 0.229 0.551 0.366
F 0.178 0.019 0.468
F 0.584 0.315 0.206
F 0.465 0.048 0.370
F 0.817 0.048 0.250
F 0.242 0.810 0.078
F 0.046 0.452 0.144
F 0.355 0.487 0.021
F 0.429 0.191 0.029
F 0.140 0.121 0.153
Pb has 7 to 10 F at 2.11–2.97 Å.

The relaxation of Pb7F17 on the coarser k-mesh, printed by the script:
step   energy/eV  volume/Å³  force/(eV/Å)  pressure/GPa  cycles
   1  -992.42401    721.385        0.1524        -1.892       9
   2  -992.55641    707.052        0.1487        -0.728      11
   3  -992.60891    695.912        0.0421         0.166      11
   4  -992.61113    697.805         0.015         0.009      11

VASP's OSZICAR for Pb7F17, on the final 3×3×3 k-mesh:
       N       E                     dE             d eps       ncg     rms          rms(c)
DAV:   1    -0.992864019157E+03   -0.99286E+03   -0.73866E+00 10936   0.172E+01    0.323E+00
DAV:   2    -0.992618997768E+03    0.24502E+00   -0.91060E-01 13840   0.680E+00    0.119E+00
DAV:   3    -0.992612683648E+03    0.63141E-02   -0.14901E-01 13952   0.192E+00    0.773E-01
DAV:   4    -0.992617716895E+03   -0.50332E-02   -0.67873E-02 12720   0.199E+00    0.548E-01
DAV:   5    -0.992610864347E+03    0.68525E-02   -0.19954E-02 13272   0.946E-01    0.622E-02
DAV:   6    -0.992611090116E+03   -0.22577E-03   -0.28575E-03 13752   0.251E-01    0.618E-02
DAV:   7    -0.992611086646E+03    0.34706E-05   -0.13966E-04  9576   0.929E-02
   1 F= -.99261109E+03 E0= -.99261109E+03  d E =-.187786E-68
